# Inelastic neutron scattering: Be3V3Cu2IO12, polymorph S7

The nominal charges in Be3V3Cu2IO12 are Be +2, V +5, Cu +2, I -1 and O -2.

Inelastic neutron scattering of polymorph S7: peaks of a powder's coherent one-phonon spectrum at 20 K, from the learned potential's phonons, averaged over Q from 2 to 10 1/Å
A peak is a bin, 1.31 meV wide, that stands over three combined standard errors above the dip between it and any higher one. The search starts after the first bin that lies wholly above 0.1 THz, and at most the ten highest are listed.
| Energy (meV) | THz | S (fm² per meV and atom) | Standard error of S over ten batches of directions |
| --- | --- | --- | --- |
| 13.8 | 3.33 | 0.1252 | ±0.0014 |
| 25.5 | 6.18 | 0.0587 | ±0.0007 |
| 28.2 | 6.81 | 0.0564 | ±0.0010 |
| 38.7 | 9.35 | 0.0385 | ±0.0007 |
| 49.1 | 11.88 | 0.0406 | ±0.0007 |
| 72.7 | 17.58 | 0.0416 | ±0.0007 |
| 79.3 | 19.17 | 0.0463 | ±0.0008 |
| 81.9 | 19.80 | 0.0656 | ±0.0011 |
| 84.5 | 20.43 | 0.0462 | ±0.0008 |
| 88.4 | 21.38 | 0.0357 | ±0.0007 |

Limits and warnings
The bars cover the sampling alone. Incoherent scattering, absorption, scattering by several phonons and the modes' widths are left out, as is which Q and E an instrument can reach.
For Cu in S7 41% of the rms force isn't harmonic at 600 K, so that element's motion is rough from there.
No separate long-range electric term is added to the phonons, so the splitting of longitudinal from transverse optical modes is missing at Γ and rough near it.
The potential has no spins, and magnetic scattering is left out.

Wall time and hardware
The phonons, the pair distributions and the neutron spectra together, in the learned potential, for S7 (42 atoms in the cell): 67 s on one H100 and 20 CPU cores, both shared with up to five other calculations.
